# A search for the first reaction for F1-1: SmMgScInF11

Its self-consistent runs, the preliminary ones and those for corrections included. Energies and band edges depend on the cutoff and k-points, and different programs and functionals share no zero
| Program | Functional | Cutoff (eV) | Cell | Å³/atom | k-points | Energy (eV) | Pressure (GPa) | Largest force (eV/Å) |
| --- | --- | --- | --- | --- | --- | --- | --- | --- |
| VASP | r2scan+rvv10 (spin) | 500 | Mg2F4 | 10.788 | 20 | −42.61829 |  | 0.0567 |
| VASP | r2scan+rvv10 | 600 | Mg2F4 | 10.663 | 16 | −42.62235 | −0.072 | 0.0026 |
| VASP | r2scan+rvv10 | 600 | Mg2F4 | 10.663 | 63 | −42.62247 | −0.071 | 0.0030 |
| VASP | r2scan+rvv10 (spin, 4f in the core) | 500 | Sm4F12 | 12.897 | 10 | −224.14720 |  | 0.0607 |
| VASP | r2scan+rvv10 (4f in the core) | 600 | Sm4F12 | 12.685 | 9 | −224.14109 | 0.087 | 0.0051 |
| VASP | r2scan+rvv10 (4f in the core) | 600 | Sm4F12 | 12.685 | 24 | −224.14119 | 0.059 | 0.0050 |
| VASP | r2scan+rvv10 (spin) | 500 | Sc1F6In1 | 15.973 | 10 | −81.02735 |  | 0.0714 |
| VASP | r2scan+rvv10 | 600 | Sc1F6In1 | 13.878 | 6 | −81.07541 | 0.000 | 0.0016 |
| VASP | r2scan+rvv10 | 600 | Sc1F6In1 | 13.975 | 6 | −81.07574 | 0.011 | 0.0020 |
| VASP | r2scan+rvv10 | 600 | Sc1F6In1 | 13.975 | 36 | −81.07621 | −0.031 | 0.0010 |
| VASP | r2scan+rvv10 (spin) | 500 | In4F12 | 11.541 | 10 | −167.97081 |  | 0.0857 |
| VASP | r2scan+rvv10 | 600 | In4F12 | 11.228 | 10 | −167.97014 | −0.034 | 0.0046 |
| VASP | r2scan+rvv10 | 600 | In4F12 | 11.228 | 30 | −167.97254 | −0.008 | 0.0065 |
| VASP | r2scan+rvv10 (spin) | 500 | Sc2F6 | 16.344 | 10 | −78.19712 |  | 0.0043 |
| VASP | r2scan+rvv10 | 600 | Sc2F6 | 14.104 | 6 | −78.24207 | −0.110 | 0.0072 |
| VASP | r2scan+rvv10 | 600 | Sc2F6 | 14.142 | 6 | −78.24328 | −0.002 | 0.0001 |
| VASP | r2scan+rvv10 | 600 | Sc2F6 | 14.142 | 32 | −78.24263 | 0.025 | 0.0001 |
| VASP | r2scan+rvv10 (spin) | 500 | In2F6 | 14.579 | 10 | −83.92895 |  | 0.0014 |
| VASP | r2scan+rvv10 | 600 | In2F6 | 13.988 | 6 | −83.92768 | −0.012 | 0.0068 |
| VASP | r2scan+rvv10 | 600 | In2F6 | 13.988 | 28 | −83.92786 | −0.017 | 0.0053 |
| VASP | r2scan+rvv10 (spin) | 500 | Ca10F5 | 28.522 | 6 | −161.09037 |  | 0.1512 |
| VASP | r2scan+rvv10 (spin) | 600 | Ca10F5 | 28.145 | 13 | −161.16098 | 0.001 | 0.0219 |
| VASP | r2scan+rvv10 | 500 | Ca10F5 | 28.145 | 21 | −160.84777 |  | 0.0886 |
| VASP | r2scan+rvv10 (spin) | 500 | Ca10F5 | 28.145 | 21 | −161.13125 |  | 0.0372 |
| VASP | r2scan+rvv10 (spin) | 600 | Ca10F5 | 28.145 | 36 | −161.15317 | −0.016 | 0.0386 |
| VASP | r2scan+rvv10 (spin) | 500 | Ca2F6 | 11.819 | 18 | −65.28829 |  | 0.0969 |
| VASP | r2scan+rvv10 (spin) | 600 | Ca2F6 | 11.754 | 32 | −65.27925 | −0.020 | 0.0066 |
| VASP | r2scan+rvv10 | 500 | Ca2F6 | 11.754 | 48 | −65.31796 |  | 0.0133 |
| VASP | r2scan+rvv10 (spin) | 500 | Ca2F6 | 11.754 | 48 | −65.28390 |  | 0.0110 |
| VASP | r2scan+rvv10 (spin) | 500 | Ca2F6 | 11.754 | 48 | −65.28541 |  | 0.0081 |
| VASP | r2scan+rvv10 (spin) | 500 | Ca2F6 | 11.754 | 48 | −65.31796 |  | 0.0141 |
| VASP | r2scan+rvv10 (spin) | 500 | Ca4F12 | 11.754 | 42 | −130.63603 |  | 0.0121 |
| VASP | r2scan+rvv10 (spin) | 500 | Ca2F6 | 11.754 | 53 | −65.28646 |  | 0.0108 |
| VASP | r2scan+rvv10 (spin) | 500 | Ca4F12 | 11.754 | 28 | −130.64431 |  | 0.0169 |
| VASP | r2scan+rvv10 | 600 | Ca2F6 | 11.754 | 138 | −65.28955 | −0.586 | 0.0094 |
| VASP | r2scan+rvv10 (spin) | 500 | Ca1F2 | 13.533 | 10 | −30.16720 |  | 0.0000 |
| VASP | r2scan+rvv10 | 600 | Ca1F2 | 13.219 | 8 | −30.17696 | 0.033 | 0.0000 |
| VASP | r2scan+rvv10 | 600 | Ca1F2 | 13.219 | 29 | −30.17706 | 0.017 | 0.0000 |
| VASP | r2scan+rvv10 (spin) | 500 | Ca4F8 | 12.305 | 12 | −120.42224 |  | 0.0464 |
| VASP | r2scan+rvv10 | 600 | Ca4F8 | 12.062 | 10 | −120.42164 | −0.067 | 0.0078 |
| VASP | r2scan+rvv10 | 600 | Ca4F8 | 12.062 | 36 | −120.42181 | −0.010 | 0.0057 |
| VASP | r2scan+rvv10 (spin) | 500 | Ca2F4 | 15.940 | 12 | −59.77253 |  | 0.0643 |
| VASP | r2scan+rvv10 | 600 | Ca2F4 | 15.615 | 9 | −59.76114 | 0.026 | 0.0021 |
| VASP | r2scan+rvv10 | 600 | Ca2F4 | 15.615 | 33 | −59.76117 | 0.016 | 0.0021 |
| VASP | r2scan+rvv10 (spin) | 500 | Ca8In4F28 | 12.381 | 7 | −409.65240 |  | 0.0460 |
| VASP | r2scan+rvv10 | 600 | Ca8In4F28 | 12.176 | 6 | −409.65932 | −0.125 | 0.0062 |
| VASP | r2scan+rvv10 | 600 | Ca8In4F28 | 12.176 | 20 | −409.65955 | −0.114 | 0.0101 |
| VASP | r2scan+rvv10 (spin) | 500 | Mg2F4 | 10.794 | 15 | −42.63151 |  | 0.0286 |
| VASP | r2scan+rvv10 | 600 | Mg2F4 | 10.663 | 12 | −42.62252 | −0.068 | 0.0003 |
| VASP | r2scan+rvv10 | 600 | Mg2F4 | 10.663 | 42 | −42.62253 | −0.066 | 0.0005 |
| VASP | r2scan+rvv10 (spin) | 500 | Ca8Sc4F28 | 12.070 | 7 | −398.24244 |  | 0.0701 |
| VASP | r2scan+rvv10 | 600 | Ca8Sc4F28 | 11.868 | 6 | −398.26119 | −0.115 | 0.0136 |
| VASP | r2scan+rvv10 | 600 | Ca8Sc4F28 | 11.868 | 20 | −398.26223 | −0.145 | 0.0140 |
